# Thermal expansion and heat capacity: Yb2Os3S8O24, polymorph S8

The nominal charges in Yb2Os3S8O24 are Yb +2, Os +4, S +4 and O -2.

Thermal expansion and heat capacity of polymorph S8, from harmonic phonons in the learned potential
| At 300 K | Value | Error bar | The bar covers |
| --- | --- | --- | --- |
| Volume expansion, first order (10⁻⁶/K) | 24.4 | ±10.3 | supercell, mesh and strain; the two theories |
| Volume expansion, quasi-harmonic over volume (10⁻⁶/K) | 16.7 | ±9.3 | the two theories; the fit's range |
| Grüneisen parameter, αBV/Cv | 0.52 | ±0.23 | supercell, mesh and strain; the two theories |
| Cp (J/(K mol of atoms)) | 16.47 | ±0.07 | supercell, mesh and strain; the expansion's bar |
| Vibrational entropy (J/(K mol of atoms)) | 18.48 | ±0.01 | supercell, mesh and strain |
| Static bulk modulus (GPa) | 40.7 | ±0.9 | supercell, mesh and strain |
| Bulk modulus, quasi-harmonic over volume (GPa) | 38.9 | ±3.9 | the fit's range |
| Cp (J/(g K)) | 0.391 | ±0.002 | supercell, mesh and strain; the expansion's bar |
| Debye temperature of the hot limit, from the mean square frequency (K) | 1140 | not calculated | nothing |

Linear expansion of S8 at 300 K, to first order (10⁻⁶/K)
| Run | Along a | Along b | Along c | Least principal value | Middle | Greatest |
| --- | --- | --- | --- | --- | --- | --- |
| Main | 1.6 | 6.9 | 12.6 | 1.5 | 7.1 | 15.8 |
| Repeated with other settings | 2.6 | 6.7 | 5.5 | 2.5 | 4.0 | 11.1 |

Against temperature
| T (K) | Volume expansion, first order (10⁻⁶/K) | Volume expansion, quasi-harmonic over volume (10⁻⁶/K) | Cp, first order (J/(g K)) | Bulk modulus, quasi-harmonic over volume (GPa) |
| --- | --- | --- | --- | --- |
| 100 | 13.3 | 4.8 | 0.179 | 41.0 |
| 200 | 21.1 | 12.7 | 0.309 | 39.9 |
| 300 | 24.4 | 16.7 | 0.391 | 38.9 |
| 400 | 26.2 | 19.2 | 0.448 | 37.9 |
| 600 | 28.0 | 22.8 | 0.514 | 35.8 |
| 900 | 29.0 | 27.3 | 0.558 | 32.6 |

Sources of the error bar on the first-order volume expansion of S8, added in quadrature
| Source | Arithmetic | Change (10⁻⁶/K) |
| --- | --- | --- |
| supercell, mesh and strain | 17.68 − 24.42 | −6.74 |
| the two theories | 16.66 − 24.42 | −7.76 |

Limits and warnings
No bar covers anharmonicity beyond the quasi-harmonic level or the functional's error. Over all directions, the two runs' linear expansions of S8 differ by up to 7.3 × 10⁻⁶/K, or 51% of the range of the main run's principal values, so the anisotropy isn't resolved.
Even at 100 K the two routes give 13.3 and 4.8 × 10⁻⁶/K for S8, so their difference may be partly numerical.
The potential has no spins, so magnetic order, its heat capacity and its coupling to the lattice are left out.
No separate long-range electric term is added to the phonons, so the splitting of longitudinal from transverse optical modes is missing at Γ and rough near it.
Values above room temperature assume that the phase survives. The electrons' heat capacity is left out.

Wall time and hardware
The relaxation and the phonons at rest, under strain and at each volume, with their tests, in the learned potential, for S8 (37 atoms in the cell): 136 s on one H100 and 20 CPU cores, both shared with up to five other calculations.


The route over volume fits a parabola to the phonons' free energy and entropy. On the same volumes, other polynomials give:
| T (K) | Fit | Volume expansion (10⁻⁶/K) | Bulk modulus (GPa) |
| --- | --- | --- | --- |
| 300 | Parabola, as above | 16.7 | 38.9 |
| 300 | Cubic | 20.7 | 30.5 |
| 300 | Quartic | 29.6 | 29.6 |
So these quasi-harmonic values hang on the fit's order, which no bar covers. The higher orders also follow the noise more, so they
  don't replace the parabola's.